# The study of a defect for F1-1: K2Ca2Ge3F18

Its self-consistent runs, the preliminary ones and those for corrections included. Energies and band edges depend on the cutoff and k-points, and different programs and functionals share no zero. A gap that is reported also takes in k-points off these meshes
| Program | Functional | Cutoff (eV) | Cell | Å³/atom | k-points | Energy (eV) | Band edges on its mesh (eV) | Pressure (GPa) | Largest force (eV/Å) |
| --- | --- | --- | --- | --- | --- | --- | --- | --- | --- |
| Our DFT code | r2scan+rvv10 | 500 | K4Ca4Ge6F36 | 13.866 | 8 | −68455.16041 | 0.8112 7.8924 | −0.384 | 0.1218 |
| Our DFT code | r2scan+rvv10 | 500 | K4Ca4Ge6F36 | 13.857 | 8 | −68455.16647 | 0.8202 7.9469 | 0.000 | 0.0038 |
| Our DFT code | r2scan+rvv10 | 500 | K4Ca4Ge6F36 | 13.857 | 22 | −68455.16651 | 0.8202 7.9469 | 0.000 | 0.0038 |
| Our DFT code | r2scan (the frozen core as stored) | 500 | K4Ca4Ge6F36 | 13.857 | 8 | −68480.67258 | 0.8226 8.0109 | 0.877 | 0.0236 |
| Our DFT code | r2scan (the frozen core as stored) | 500 | K4Ca4Ge6F36 | 13.857 | 22 | −68480.67262 | 0.8226 8.0109 | 0.877 | 0.0236 |
| Our DFT code | r2scan (the frozen core as stored) | 500 | K4Ca4Ge6F36 | 13.857 | 22 | −68480.67262 | 0.8226 8.0109 |  |  |
| Our DFT code | hse06 (the frozen core as stored) | 500 | K4Ca4Ge6F36 | 13.857 | 4 | −68343.05395 | −0.3134 8.3687 |  |  |
| Our DFT code | r2scan (the frozen core as stored) | 500 | K4Ca4Ge6F36 | 13.857 | 14 | −68480.67265 | 0.8226 8.0109 | 0.877 | 0.0236 |
| VASP | r2scan | 420 | K4Ca4Ge6F36 | 13.857 | 14 | −405.82043 |  | −2.489 | 0.3869 |
| VASP | r2scan+rvv10 | 420 | K4Ca4Ge6F36 | 13.857 | 14 | −394.16415 |  | −3.330 | 0.4147 |
| Our DFT code | r2scan | 500 | K4Ca4Ge6F36 | 13.857 | 8 | −68480.63657 | 0.8250 8.0148 | 0.916 | 0.0177 |
| Our DFT code | r2scan | 500 | K4Ca4Ge6F36 | 13.857 | 22 | −68480.63661 | 0.8250 8.0148 | 0.916 | 0.0177 |
| Our DFT code | r2scan | 500 | K4Ca4Ge6F36 | 13.857 | 8 | −68480.63657 | 0.8250 8.0148 |  |  |
| VASP | r2scan+rvv10 | 420 | Ca1 | 43.109 | 56 | −6.74479 |  | −0.135 | 0.0000 |
| VASP | r2scan+rvv10 | 420 | Ge2 | 22.843 | 47 | −27.57068 |  | −0.285 | 0.0000 |
| VASP | r2scan+rvv10 | 420 | K1 | 76.265 | 35 | −5.71510 |  | −0.081 | 0.0000 |
| Our DFT code | r2scan+rvv10 (spin) | 500 | Ca1F6Ge1 | 13.878 | 18 | −10988.06980 | 0.1630 7.5774 | −0.772 | 0.0425 |
| Our DFT code | r2scan+rvv10 | 500 | Ca1F6Ge1 | 13.717 | 14 | −10988.07456 | 0.2713 7.7224 | −0.084 | 0.0281 |
| Our DFT code | r2scan+rvv10 | 500 | Ca1F6Ge1 | 13.717 | 60 | −10988.07453 | 0.2677 7.7224 | −0.083 | 0.0281 |
| Our DFT code | r2scan+rvv10 (spin) | 500 | K2Ge1F6 | 13.944 | 14 | −12251.34075 | 1.2902 8.5232 | −1.017 | 0.0097 |
| Our DFT code | r2scan+rvv10 | 500 | K2Ge1F6 | 13.460 | 12 | −12251.35185 | 1.6110 8.9416 | 0.161 | 0.0306 |
| Our DFT code | r2scan+rvv10 | 500 | K2Ge1F6 | 13.460 | 51 | −12251.35191 | 1.6195 8.9416 | 0.161 | 0.0306 |
| Our DFT code | r2scan+rvv10 (spin) | 500 | Ca2Ge4F20 | 14.318 | 16 | −37057.37562 | −0.1106 6.2187 | −0.552 | 0.2415 |
| Our DFT code | r2scan+rvv10 | 500 | Ca2Ge4F20 | 13.695 | 10 | −37057.70570 | 0.0095 6.7086 | −0.018 | 0.0257 |
| Our DFT code | r2scan+rvv10 | 500 | Ca2Ge4F20 | 13.695 | 55 | −37057.70556 | 0.0143 6.7086 | −0.017 | 0.0257 |
| Our DFT code | r2scan+rvv10 (spin) | 500 | Ca1F2 | 13.533 | 16 | −3446.72470 | 2.7686 10.6132 | −1.870 | 0.0000 |
| Our DFT code | r2scan+rvv10 | 500 | Ca1F2 | 13.255 | 10 | −3446.72978 | 2.9062 10.9388 | −0.036 | 0.0000 |
| Our DFT code | r2scan+rvv10 | 500 | Ca1F2 | 13.255 | 45 | −3446.72976 | 2.9702 10.9388 | −0.035 | 0.0000 |
